# More states and competing phases in DFT: MgHg2B12O21

DFT here is VASP in r²SCAN+rVV10.

S17, as DFT relaxed it:
P1; a 7.252, b 7.549, c 7.583, α 60.8, β 82.2, γ 69.1
Mg 0.019 0.009 0.953
Hg 0.984 0.686 0.648
Hg 0.014 0.312 0.328
B 0.325 0.236 0.654
B 0.686 0.433 0.997
B 0.784 0.403 0.679
B 0.227 0.253 0.984
B 0.305 0.565 0.978
B 0.668 0.761 0.331
B 0.769 0.742 0.012
B 0.213 0.595 0.313
B 0.291 0.884 0.312
B 0.710 0.106 0.675
B 0.713 0.091 0.336
B 0.271 0.909 0.652
O 0.194 0.465 0.516
O 0.183 0.469 0.919
O 0.234 0.170 0.858
O 0.516 0.237 0.662
O 0.844 0.244 0.618
O 0.824 0.320 0.883
O 0.736 0.288 0.215
O 0.221 0.806 0.852
O 0.149 0.818 0.243
O 0.267 0.505 0.191
O 0.496 0.477 0.936
O 0.734 0.630 0.935
O 0.816 0.661 0.215
O 0.729 0.617 0.550
O 0.227 0.124 0.189
O 0.308 0.098 0.575
O 0.249 0.836 0.525
O 0.481 0.774 0.282
O 0.686 0.972 0.264
O 0.752 0.005 0.543
O 0.793 0.938 0.885
Mg has 6 O at 2.07–2.46 Å; Hg has 6 O at 2.20–2.60 Å; B has 3 or 4 O at 1.34–1.54 Å.

The relaxation of S17 on the coarser k-mesh, printed by the script:
step   energy/eV  volume/Å³  force/(eV/Å)  pressure/GPa  cycles
   1  -394.57033    335.719        0.3046         1.442       9
   2  -394.60314    336.842        0.1083        -0.036      11
   3   -394.5795    339.531         0.268        -0.521      11
   4  -394.60781    337.871        0.0377         0.017      11

VASP's OSZICAR for S17, on the final 4×4×4 k-mesh:
       N       E                     dE             d eps       ncg     rms          rms(c)
DAV:   1    -0.394658275345E+03   -0.39466E+03   -0.61984E+00 12648   0.165E+01    0.236E+00
DAV:   2    -0.394613503253E+03    0.44772E-01   -0.30979E-01 15544   0.377E+00    0.144E+00
DAV:   3    -0.394611105007E+03    0.23982E-02   -0.89548E-02 15824   0.161E+00    0.522E-01
DAV:   4    -0.394610659961E+03    0.44505E-03   -0.10144E-02 16016   0.714E-01    0.286E-01
DAV:   5    -0.394610861867E+03   -0.20191E-03   -0.12898E-03 14008   0.172E-01    0.474E-02
DAV:   6    -0.394610877845E+03   -0.15978E-04   -0.15353E-04 15840   0.744E-02    0.419E-02
DAV:   7    -0.394610888718E+03   -0.10873E-04   -0.12185E-05  8632   0.241E-02    0.252E-02
DAV:   8    -0.394610894005E+03   -0.52870E-05   -0.99907E-06  8384   0.162E-02
   1 F= -.39461089E+03 E0= -.39461089E+03  d E =-.229278E-21

S18, as DFT relaxed it:
P1; a 5.016, b 8.351, c 9.346, α 77.7, β 85.0, γ 83.6
Mg 0.391 0.741 0.103
Hg 0.140 0.060 0.313
Hg 0.779 0.959 0.615
B 0.356 0.106 0.878
B 0.669 0.897 0.302
B 0.517 0.334 0.666
B 0.008 0.663 0.367
B 0.088 0.310 0.001
B 0.108 0.880 0.885
B 0.679 0.395 0.130
B 0.920 0.603 0.941
B 0.865 0.385 0.461
B 0.288 0.611 0.577
B 0.621 0.579 0.748
B 0.264 0.416 0.294
O 0.893 0.802 0.263
O 0.421 0.177 0.741
O 0.943 0.984 0.798
O 0.444 0.901 0.230
O 0.080 0.314 0.375
O 0.437 0.683 0.660
O 0.470 0.337 0.224
O 0.775 0.663 0.814
O 0.274 0.181 0.993
O 0.350 0.932 0.918
O 0.646 0.414 0.763
O 0.229 0.581 0.277
O 0.812 0.549 0.428
O 0.303 0.446 0.589
O 0.113 0.464 0.931
O 0.701 0.557 0.070
O 0.873 0.273 0.104
O 0.073 0.728 0.973
O 0.722 0.281 0.555
O 0.128 0.719 0.482
O 0.675 0.002 0.398
Mg has 5 O at 2.02–2.11 Å; Hg has 2 or 3 O at 2.02–2.47 Å; B has 3 or 4 O at 1.32–1.58 Å.

The relaxation of S18 on the coarser k-mesh, printed by the script:
step   energy/eV  volume/Å³  force/(eV/Å)  pressure/GPa  cycles
   1  -394.55184    379.146        0.3849         0.813       9
   2  -394.52212    371.605        0.3916         1.868      11
   3  -394.58001    379.464        0.1396        -0.276      11
   4  -394.57711    379.638        0.1448        -0.311      12
   5  -394.58611    378.871        0.0571          0.13      11
   6  -394.58516    379.868        0.0845         -0.07      13
   7   -394.5885    379.353        0.0156        -0.032      12

VASP's OSZICAR for S18, on the final 5×3×3 k-mesh:
       N       E                     dE             d eps       ncg     rms          rms(c)
DAV:   1    -0.394642533128E+03   -0.39464E+03   -0.59681E+00  7832   0.168E+01    0.247E+00
DAV:   2    -0.394589496277E+03    0.53037E-01   -0.35357E-01 10080   0.465E+00    0.134E+00
DAV:   3    -0.394588011345E+03    0.14849E-02   -0.77874E-02 10272   0.151E+00    0.611E-01
DAV:   4    -0.394588525364E+03   -0.51402E-03   -0.85827E-03 10264   0.715E-01    0.252E-01
DAV:   5    -0.394588604594E+03   -0.79230E-04   -0.15674E-03  9896   0.247E-01    0.524E-02
DAV:   6    -0.394588638977E+03   -0.34383E-04   -0.27168E-04  9960   0.965E-02    0.455E-02
DAV:   7    -0.394588643426E+03   -0.44487E-05   -0.12538E-05  5640   0.273E-02
   1 F= -.39458864E+03 E0= -.39458864E+03  d E =-.653015E-26

S19, as DFT relaxed it:
P1; a 7.533, b 7.582, c 7.613, α 101.8, β 103.3, γ 119.2
Mg 0.983 0.637 0.991
Hg 0.835 0.174 0.519
Hg 0.473 0.486 0.494
B 0.992 0.660 0.644
B 0.303 0.625 0.818
B 0.774 0.428 0.277
B 0.039 0.376 0.176
B 0.033 0.034 0.201
B 0.403 0.071 0.239
B 0.266 0.274 0.806
B 0.577 0.246 0.764
B 0.399 0.721 0.175
B 0.948 0.944 0.834
B 0.582 0.922 0.749
B 0.750 0.754 0.299
O 0.983 0.196 0.224
O 0.151 0.697 0.807
O 0.955 0.904 0.318
O 0.887 0.434 0.140
O 0.612 0.198 0.250
O 0.948 0.525 0.470
O 0.174 0.383 0.745
O 0.239 0.502 0.169
O 0.466 0.344 0.791
O 0.454 0.715 0.010
O 0.286 0.158 0.282
O 0.169 0.110 0.864
O 0.947 0.883 0.004
O 0.305 0.853 0.207
O 0.873 0.750 0.663
O 0.611 0.817 0.345
O 0.765 0.367 0.742
O 0.799 0.016 0.787
O 0.435 0.699 0.695
O 0.485 0.034 0.747
O 0.664 0.538 0.255
Mg has 5 O at 2.00–2.11 Å; Hg has 4 or 6 O at 2.16–2.57 Å; B has 3 or 4 O at 1.32–1.54 Å.

The relaxation of S19 on the coarser k-mesh, printed by the script:
step   energy/eV  volume/Å³  force/(eV/Å)  pressure/GPa  cycles
   1  -394.58088    342.536        0.3014         1.293       9
   2  -394.54996    336.254        0.3177         2.449      10
   3  -394.61759    344.399        0.1204        -0.522      10
   4  -394.62026    343.759        0.0571        -0.035      11
   5  -394.62216    343.703         0.011        -0.261       9
   6  -394.61747    342.085        0.0633         0.313      11
   7  -394.62178    343.021        0.0102         0.103      11

VASP's OSZICAR for S19, on the final 4×4×4 k-mesh:
       N       E                     dE             d eps       ncg     rms          rms(c)
DAV:   1    -0.394669831951E+03   -0.39467E+03   -0.61135E+00 12464   0.165E+01    0.239E+00
DAV:   2    -0.394625576553E+03    0.44255E-01   -0.32432E-01 15576   0.391E+00    0.143E+00
DAV:   3    -0.394624423189E+03    0.11534E-02   -0.86278E-02 15848   0.160E+00    0.530E-01
DAV:   4    -0.394624183125E+03    0.24006E-03   -0.97891E-03 16064   0.704E-01    0.279E-01
DAV:   5    -0.394624422216E+03   -0.23909E-03   -0.12568E-03 13768   0.175E-01    0.457E-02
DAV:   6    -0.394624434924E+03   -0.12708E-04   -0.14531E-04 15696   0.721E-02    0.410E-02
DAV:   7    -0.394624443809E+03   -0.88852E-05   -0.10490E-05  8288   0.241E-02
   1 F= -.39462444E+03 E0= -.39462444E+03  d E =-.440345E-79

S20, as DFT relaxed it:
P1; a 5.047, b 8.319, c 9.273, α 95.5, β 96.9, γ 96.5
Mg 0.243 0.158 0.711
Hg 0.448 0.103 0.108
Hg 0.735 0.938 0.453
B 0.877 0.911 0.805
B 0.218 0.087 0.381
B 0.626 0.662 0.630
B 0.975 0.325 0.381
B 0.071 0.727 0.971
B 0.763 0.173 0.887
B 0.416 0.617 0.111
B 0.079 0.435 0.944
B 0.242 0.597 0.429
B 0.728 0.385 0.586
B 0.403 0.455 0.748
B 0.826 0.562 0.275
O 0.049 0.176 0.305
O 0.798 0.819 0.679
O 0.501 0.103 0.891
O 0.427 0.037 0.312
O 0.056 0.663 0.339
O 0.542 0.335 0.680
O 0.645 0.652 0.207
O 0.199 0.379 0.810
O 0.965 0.869 0.938
O 0.906 0.080 0.794
O 0.460 0.614 0.739
O 0.791 0.401 0.283
O 0.221 0.436 0.441
O 0.793 0.545 0.582
O 0.949 0.579 0.918
O 0.295 0.464 0.066
O 0.311 0.752 0.062
O 0.875 0.308 0.968
O 0.452 0.705 0.502
O 0.836 0.271 0.507
O 0.183 0.036 0.515
Mg has 5 O at 1.97–2.10 Å; Hg has 2 or 4 O at 2.03–2.40 Å; B has 3 or 4 O at 1.32–1.51 Å.

The relaxation of S20 on the coarser k-mesh, printed by the script:
step   energy/eV  volume/Å³  force/(eV/Å)  pressure/GPa  cycles
   1  -394.54363    382.228        0.3273         0.797       8
   2  -394.52054    374.622        0.3161         1.888      11
   3   -394.5708    381.645        0.0338        -0.017      11

VASP's OSZICAR for S20, on the final 5×3×3 k-mesh:
       N       E                     dE             d eps       ncg     rms          rms(c)
DAV:   1    -0.394617541453E+03   -0.39462E+03   -0.59206E+00  7936   0.167E+01    0.236E+00
DAV:   2    -0.394570672865E+03    0.46869E-01   -0.32031E-01  9816   0.404E+00    0.133E+00
DAV:   3    -0.394571153026E+03   -0.48016E-03   -0.80987E-02 10024   0.155E+00    0.557E-01
DAV:   4    -0.394571174867E+03   -0.21841E-04   -0.99070E-03 10408   0.725E-01    0.250E-01
DAV:   5    -0.394571317186E+03   -0.14232E-03   -0.10997E-03  9064   0.174E-01    0.586E-02
DAV:   6    -0.394571324383E+03   -0.71967E-05   -0.20622E-04 10336   0.876E-02    0.345E-02
DAV:   7    -0.394571336797E+03   -0.12414E-04   -0.23554E-05  5808   0.322E-02    0.166E-02
DAV:   8    -0.394571338053E+03   -0.12563E-05   -0.74802E-06  5056   0.187E-02
   1 F= -.39457134E+03 E0= -.39457134E+03  d E =-.789416E-16

S21, as DFT relaxed it:
P1; a 7.194, b 7.578, c 7.580, α 60.4, β 69.8, γ 79.9
Mg 0.505 0.331 0.832
Hg 0.496 0.675 0.171
Hg 0.502 0.997 0.504
B 0.198 0.655 0.608
B 0.812 0.336 0.389
B 0.750 0.677 0.411
B 0.273 0.325 0.592
B 0.187 0.999 0.939
B 0.811 0.668 0.720
B 0.737 0.016 0.744
B 0.259 0.658 0.930
B 0.194 0.318 0.275
B 0.801 0.013 0.049
B 0.729 0.351 0.081
B 0.253 0.000 0.257
O 0.288 0.200 0.795
O 0.333 0.523 0.511
O 0.204 0.924 0.151
O 0.794 0.554 0.322
O 0.682 0.610 0.631
O 0.005 0.616 0.637
O 0.721 0.223 0.624
O 0.254 0.531 0.137
O 0.311 0.857 0.851
O 0.236 0.251 0.479
O 0.779 0.889 0.658
O 0.670 0.955 0.962
O 0.995 0.996 0.935
O 0.732 0.556 0.953
O 0.262 0.867 0.461
O 0.326 0.195 0.166
O 0.252 0.579 0.806
O 0.737 0.227 0.997
O 0.680 0.289 0.296
O 0.001 0.273 0.309
O 0.743 0.885 0.282
Mg has 6 O at 2.15–2.36 Å; Hg has 6 O at 2.19–2.59 Å; B has 3 or 4 O at 1.34–1.54 Å.

The relaxation of S21 on the coarser k-mesh, printed by the script:
step   energy/eV  volume/Å³  force/(eV/Å)  pressure/GPa  cycles
   1   -394.4997    335.302        0.2523          1.47       9
   2  -394.46663    342.045        0.3091         -0.14      10
   3  -394.53375    336.629        0.0725        -0.318      11
   4  -394.53644    337.235        0.0359        -0.007      11

VASP's OSZICAR for S21, on the final 4×4×4 k-mesh:
       N       E                     dE             d eps       ncg     rms          rms(c)
DAV:   1    -0.394587147196E+03   -0.39459E+03   -0.62176E+00 12792   0.165E+01    0.236E+00
DAV:   2    -0.394542140819E+03    0.45006E-01   -0.29534E-01 15384   0.360E+00    0.146E+00
DAV:   3    -0.394540053227E+03    0.20876E-02   -0.90302E-02 15840   0.163E+00    0.523E-01
DAV:   4    -0.394539562762E+03    0.49047E-03   -0.10783E-02 16024   0.730E-01    0.294E-01
DAV:   5    -0.394539733098E+03   -0.17034E-03   -0.12486E-03 13880   0.167E-01    0.526E-02
DAV:   6    -0.394539751054E+03   -0.17956E-04   -0.16905E-04 15976   0.725E-02    0.405E-02
DAV:   7    -0.394539761674E+03   -0.10620E-04   -0.11589E-05  8568   0.247E-02
   1 F= -.39453976E+03 E0= -.39453976E+03  d E =-.213374E-68

S22, as DFT relaxed it:
P1; a 5.353, b 8.486, c 9.185, α 68.9, β 84.2, γ 80.3
Mg 0.162 0.901 0.488
Hg 0.473 0.781 0.162
Hg 0.580 0.997 0.633
B 0.313 0.122 0.900
B 0.695 0.917 0.337
B 0.586 0.312 0.691
B 0.979 0.653 0.348
B 0.045 0.352 0.993
B 0.100 0.903 0.843
B 0.655 0.413 0.125
B 0.856 0.650 0.916
B 0.891 0.363 0.463
B 0.297 0.569 0.567
B 0.615 0.582 0.724
B 0.250 0.414 0.289
O 0.855 0.821 0.258
O 0.521 0.143 0.800
O 0.170 0.940 0.690
O 0.441 0.935 0.318
O 0.100 0.301 0.388
O 0.427 0.666 0.618
O 0.469 0.348 0.231
O 0.716 0.689 0.774
O 0.237 0.235 0.972
O 0.205 0.975 0.937
O 0.682 0.412 0.767
O 0.180 0.587 0.252
O 0.799 0.533 0.411
O 0.356 0.401 0.604
O 0.069 0.519 0.925
O 0.665 0.585 0.054
O 0.842 0.297 0.093
O 0.922 0.803 0.923
O 0.781 0.255 0.589
O 0.106 0.673 0.475
O 0.803 0.977 0.432
Mg has 5 O at 1.98–2.26 Å; Hg has 5 O at 2.14–2.53 Å; B has 3 or 4 O at 1.33–1.54 Å.

The relaxation of S22 on the coarser k-mesh, printed by the script:
step   energy/eV  volume/Å³  force/(eV/Å)  pressure/GPa  cycles
   1  -394.48316     385.47        0.3602         0.919       9
   2   -394.4734    377.789        0.3464         1.565      11
   3  -394.52469     384.46         0.087        -0.201      10
   4  -394.52231    383.188        0.1255        -0.093      11
   5  -394.52827    383.234        0.0347         0.084      12

VASP's OSZICAR for S22, on the final 5×3×3 k-mesh:
       N       E                     dE             d eps       ncg     rms          rms(c)
DAV:   1    -0.394572617142E+03   -0.39457E+03   -0.60160E+00  7824   0.166E+01    0.234E+00
DAV:   2    -0.394528778141E+03    0.43839E-01   -0.31978E-01  9912   0.388E+00    0.136E+00
DAV:   3    -0.394528553228E+03    0.22491E-03   -0.76897E-02 10040   0.162E+00    0.532E-01
DAV:   4    -0.394528652902E+03   -0.99674E-04   -0.84003E-03 10224   0.642E-01    0.260E-01
DAV:   5    -0.394528807696E+03   -0.15479E-03   -0.96018E-04  8920   0.164E-01    0.485E-02
DAV:   6    -0.394528830592E+03   -0.22896E-04   -0.20395E-04 10040   0.746E-02    0.370E-02
DAV:   7    -0.394528836499E+03   -0.59073E-05   -0.11544E-05  4992   0.283E-02
   1 F= -.39452884E+03 E0= -.39452884E+03  d E =-.544104E-30

S23, as DFT relaxed it:
P1; a 5.197, b 8.208, c 9.272, α 77.7, β 83.9, γ 82.5
Mg 0.390 0.744 0.088
Hg 0.162 0.050 0.320
Hg 0.765 0.960 0.604
B 0.359 0.102 0.869
B 0.662 0.899 0.299
B 0.531 0.337 0.661
B 0.027 0.677 0.368
B 0.081 0.306 0.998
B 0.117 0.878 0.866
B 0.683 0.394 0.129
B 0.917 0.605 0.937
B 0.877 0.396 0.455
B 0.301 0.617 0.579
B 0.622 0.582 0.748
B 0.268 0.422 0.288
O 0.921 0.833 0.273
O 0.445 0.175 0.734
O 0.984 0.983 0.765
O 0.481 0.896 0.206
O 0.086 0.321 0.367
O 0.436 0.687 0.666
O 0.471 0.339 0.219
O 0.774 0.667 0.811
O 0.261 0.173 0.987
O 0.353 0.926 0.901
O 0.650 0.414 0.762
O 0.232 0.591 0.270
O 0.832 0.565 0.428
O 0.322 0.450 0.586
O 0.104 0.462 0.926
O 0.703 0.560 0.068
O 0.874 0.269 0.105
O 0.064 0.733 0.966
O 0.733 0.290 0.546
O 0.149 0.727 0.482
O 0.587 0.981 0.414
Mg has 5 O at 1.96–2.16 Å; Hg has 2 or 4 O at 2.02–2.44 Å; B has 3 or 4 O at 1.32–1.58 Å.

The relaxation of S23 on the coarser k-mesh, printed by the script:
step   energy/eV  volume/Å³  force/(eV/Å)  pressure/GPa  cycles
   1  -394.57726    381.197        0.3586         0.809       9
   2  -394.54441    373.619        0.3709         2.028      11
   3  -394.60916    381.824        0.1211        -0.269      11
   4  -394.61073    381.634        0.0892         0.013      11
   5  -394.61198    381.794        0.0283        -0.017      11

VASP's OSZICAR for S23, on the final 5×3×3 k-mesh:
       N       E                     dE             d eps       ncg     rms          rms(c)
DAV:   1    -0.394670792970E+03   -0.39467E+03   -0.59715E+00  7824   0.165E+01    0.249E+00
DAV:   2    -0.394613238327E+03    0.57555E-01   -0.36025E-01 10224   0.463E+00    0.137E+00
DAV:   3    -0.394611771234E+03    0.14671E-02   -0.81395E-02 10200   0.156E+00    0.605E-01
DAV:   4    -0.394612157892E+03   -0.38666E-03   -0.96159E-03 10248   0.769E-01    0.264E-01
DAV:   5    -0.394612265478E+03   -0.10759E-03   -0.16604E-03  9920   0.248E-01    0.539E-02
DAV:   6    -0.394612301070E+03   -0.35592E-04   -0.28790E-04  9832   0.955E-02    0.489E-02
DAV:   7    -0.394612306683E+03   -0.56134E-05   -0.12458E-05  5544   0.295E-02
   1 F= -.39461231E+03 E0= -.39461231E+03  d E =-.212822E-17

S24, as DFT relaxed it:
P1; a 6.035, b 7.896, c 9.508, α 113.3, β 96.2, γ 99.1
Mg 0.113 0.557 0.520
Hg 0.678 0.030 0.897
Hg 0.519 0.390 0.384
B 0.244 0.976 0.103
B 0.786 0.748 0.661
B 0.569 0.006 0.295
B 0.085 0.965 0.622
B 0.016 0.655 0.996
B 0.032 0.243 0.180
B 0.647 0.473 0.852
B 0.801 0.454 0.093
B 0.923 0.153 0.496
B 0.353 0.845 0.431
B 0.610 0.698 0.270
B 0.282 0.287 0.677
O 0.984 0.891 0.723
O 0.460 0.075 0.185
O 0.152 0.377 0.315
O 0.583 0.782 0.706
O 0.107 0.312 0.580
O 0.470 0.704 0.377
O 0.473 0.430 0.731
O 0.701 0.542 0.227
O 0.208 0.787 0.016
O 0.066 0.063 0.103
O 0.639 0.832 0.215
O 0.260 0.137 0.711
O 0.908 0.998 0.524
O 0.399 0.996 0.396
O 0.010 0.571 0.095
O 0.634 0.386 0.949
O 0.839 0.608 0.873
O 0.847 0.272 0.097
O 0.768 0.164 0.388
O 0.194 0.815 0.517
O 0.805 0.576 0.554
Mg has 4 O at 1.94–2.22 Å; Hg has 2 or 5 O at 2.01–2.52 Å; B has 3 or 4 O at 1.33–1.52 Å.

The relaxation of S24 on the coarser k-mesh, printed by the script:
step   energy/eV  volume/Å³  force/(eV/Å)  pressure/GPa  cycles
   1  -394.33104    409.568        0.3504         0.762       8
   2  -394.33234    401.413        0.3613         1.357      11
   3   -394.3676    404.444        0.0755        -0.059      11
   4  -394.36767    404.168          0.07        -0.115      11
   5  -394.37126    403.304        0.0305         0.004      12

VASP's OSZICAR for S24, on the final 4×4×3 k-mesh:
       N       E                     dE             d eps       ncg     rms          rms(c)
DAV:   1    -0.394415560115E+03   -0.39442E+03   -0.59523E+00  8936   0.164E+01    0.240E+00
DAV:   2    -0.394371630036E+03    0.43930E-01   -0.34104E-01 11296   0.406E+00    0.137E+00
DAV:   3    -0.394371703954E+03   -0.73917E-04   -0.74228E-02 11400   0.154E+00    0.560E-01
DAV:   4    -0.394372143029E+03   -0.43908E-03   -0.79389E-03 11640   0.610E-01    0.260E-01
DAV:   5    -0.394372327710E+03   -0.18468E-03   -0.86469E-04  9856   0.150E-01    0.635E-02
DAV:   6    -0.394372356080E+03   -0.28370E-04   -0.17029E-04 11344   0.727E-02    0.396E-02
DAV:   7    -0.394372366786E+03   -0.10706E-04   -0.14507E-05  5936   0.266E-02
   1 F= -.39437237E+03 E0= -.39437237E+03  d E =-.104843E-63

S25, as DFT relaxed it:
P1; a 7.185, b 7.556, c 7.605, α 61.4, β 81.9, γ 70.0
Mg 0.991 0.335 0.341
Hg 0.021 0.942 0.998
Hg 0.993 0.671 0.676
B 0.225 0.943 0.662
B 0.726 0.747 0.000
B 0.688 0.116 0.656
B 0.346 0.463 0.087
B 0.220 0.245 0.014
B 0.781 0.070 0.334
B 0.709 0.404 0.005
B 0.306 0.904 0.337
B 0.262 0.564 0.362
B 0.797 0.390 0.671
B 0.705 0.765 0.333
B 0.309 0.247 0.665
O 0.287 0.042 0.742
O 0.159 0.780 0.800
O 0.329 0.592 0.175
O 0.742 0.005 0.532
O 0.722 0.953 0.874
O 0.714 0.620 0.925
O 0.513 0.390 0.009
O 0.192 0.380 0.105
O 0.209 0.046 0.132
O 0.205 0.020 0.459
O 0.823 0.314 0.873
O 0.804 0.267 0.212
O 0.822 0.920 0.268
O 0.507 0.880 0.319
O 0.251 0.708 0.423
O 0.177 0.404 0.476
O 0.229 0.332 0.814
O 0.778 0.655 0.204
O 0.773 0.600 0.545
O 0.835 0.242 0.601
O 0.499 0.266 0.611
Mg has 6 O at 2.07–2.18 Å; Hg has 6 or 7 O at 2.18–2.67 Å; B has 3 or 4 O at 1.33–1.54 Å.

The relaxation of S25 on the coarser k-mesh, printed by the script:
step   energy/eV  volume/Å³  force/(eV/Å)  pressure/GPa  cycles
   1  -394.54975    338.964        0.2352         1.389       8
   2  -394.58375    340.552        0.0298        -0.031      11

VASP's OSZICAR for S25, on the final 4×4×4 k-mesh:
       N       E                     dE             d eps       ncg     rms          rms(c)
DAV:   1    -0.394633391588E+03   -0.39463E+03   -0.63765E+00 12800   0.171E+01    0.233E+00
DAV:   2    -0.394588415764E+03    0.44976E-01   -0.29663E-01 15280   0.371E+00    0.143E+00
DAV:   3    -0.394587357321E+03    0.10584E-02   -0.87590E-02 15832   0.158E+00    0.531E-01
DAV:   4    -0.394587151158E+03    0.20616E-03   -0.12488E-02 16040   0.838E-01    0.287E-01
DAV:   5    -0.394587173438E+03   -0.22281E-04   -0.14941E-03 15352   0.213E-01    0.713E-02
DAV:   6    -0.394587186055E+03   -0.12617E-04   -0.32728E-04 15848   0.979E-02    0.388E-02
DAV:   7    -0.394587194078E+03   -0.80226E-05   -0.26095E-05  9384   0.434E-02
   1 F= -.39458719E+03 E0= -.39458719E+03  d E =-.678188-107

S26, as DFT relaxed it:
P1; a 5.031, b 8.313, c 9.287, α 95.7, β 96.7, γ 96.0
Mg 0.244 0.153 0.719
Hg 0.450 0.098 0.115
Hg 0.743 0.928 0.459
B 0.875 0.907 0.813
B 0.224 0.082 0.389
B 0.623 0.658 0.638
B 0.978 0.320 0.389
B 0.067 0.723 0.979
B 0.763 0.169 0.894
B 0.413 0.612 0.118
B 0.077 0.431 0.951
B 0.240 0.594 0.438
B 0.728 0.381 0.594
B 0.400 0.451 0.755
B 0.823 0.557 0.283
O 0.056 0.172 0.313
O 0.793 0.814 0.687
O 0.501 0.100 0.898
O 0.434 0.030 0.320
O 0.051 0.659 0.349
O 0.541 0.331 0.687
O 0.641 0.647 0.215
O 0.196 0.375 0.817
O 0.960 0.865 0.946
O 0.906 0.076 0.801
O 0.455 0.610 0.746
O 0.792 0.396 0.291
O 0.221 0.432 0.449
O 0.792 0.541 0.591
O 0.945 0.575 0.927
O 0.294 0.460 0.072
O 0.307 0.748 0.070
O 0.874 0.304 0.976
O 0.450 0.701 0.510
O 0.837 0.267 0.514
O 0.188 0.031 0.522
Mg has 5 O at 1.97–2.10 Å; Hg has 2 or 4 O at 2.04–2.40 Å; B has 3 or 4 O at 1.32–1.51 Å.

The relaxation of S26 on the coarser k-mesh, printed by the script:
step   energy/eV  volume/Å³  force/(eV/Å)  pressure/GPa  cycles
   1  -394.44543    388.034        0.3336         0.759       8
   2  -394.45228    381.046         0.348         1.354      11
   3   -394.4922     379.29        0.4366         0.241      13
   4  -394.49439    381.761        0.2407        -0.741      11
   5   -394.5215     377.48        0.3155        -0.514      11
   6   -394.4985    379.097        0.4608         0.111      11
   7  -394.53268     377.17        0.2537         0.149      11
   8   -394.5397    375.429         0.268         0.244      11
   9  -394.53601    377.362        0.4377        -0.008      11
  10  -394.54679    377.076        0.2959        -0.182      11
  11  -394.54945    378.247        0.1755        -0.183      13
  12  -394.55652    377.502        0.2486         0.036      12
  13  -394.56226    378.175         0.166         0.144      12
  14  -394.56913    379.945        0.1113         0.026      10
  15  -394.56897    381.367        0.1463        -0.131      11
  16   -394.5722    381.057        0.0552        -0.062      11
  17   -394.5729    381.079        0.0248        -0.054      12

VASP's OSZICAR for S26, on the final 5×3×3 k-mesh:
       N       E                     dE             d eps       ncg     rms          rms(c)
DAV:   1    -0.394618878820E+03   -0.39462E+03   -0.59149E+00  7904   0.167E+01    0.236E+00
DAV:   2    -0.394572372949E+03    0.46506E-01   -0.32213E-01  9784   0.406E+00    0.133E+00
DAV:   3    -0.394572834832E+03   -0.46188E-03   -0.81193E-02 10016   0.156E+00    0.555E-01
DAV:   4    -0.394572830236E+03    0.45960E-05   -0.98190E-03 10448   0.722E-01    0.249E-01
DAV:   5    -0.394572982453E+03   -0.15222E-03   -0.10908E-03  9024   0.172E-01    0.577E-02
DAV:   6    -0.394572992064E+03   -0.96109E-05   -0.19735E-04 10280   0.867E-02    0.346E-02
DAV:   7    -0.394573005435E+03   -0.13372E-04   -0.23268E-05  5808   0.318E-02    0.167E-02
DAV:   8    -0.394573008629E+03   -0.31935E-05   -0.76044E-06  5080   0.189E-02
   1 F= -.39457301E+03 E0= -.39457301E+03  d E =-.571210E-33

S27, as DFT relaxed it:
P1; a 7.523, b 7.619, c 7.660, α 104.8, β 119.0, γ 102.0
Mg 0.169 0.472 0.827
Hg 0.068 0.004 0.386
Hg 0.504 0.489 0.518
B 0.001 0.348 0.348
B 0.703 0.172 0.386
B 0.216 0.718 0.577
B 0.935 0.798 0.602
B 0.956 0.797 0.950
B 0.575 0.736 0.913
B 0.759 0.215 0.736
B 0.463 0.276 0.793
B 0.575 0.792 0.267
B 0.063 0.176 0.048
B 0.433 0.265 0.092
B 0.228 0.696 0.229
O 0.855 0.746 0.716
O 0.841 0.180 0.298
O 0.095 0.678 0.017
O 0.174 0.746 0.376
O 0.159 0.858 0.687
O 0.063 0.521 0.514
O 0.851 0.281 0.634
O 0.796 0.788 0.398
O 0.571 0.251 0.690
O 0.417 0.661 0.286
O 0.779 0.736 0.985
O 0.843 0.134 0.874
O 0.091 0.006 0.091
O 0.573 0.981 0.330
O 0.113 0.337 0.250
O 0.482 0.701 0.023
O 0.280 0.308 0.682
O 0.225 0.265 0.000
O 0.554 0.277 0.301
O 0.545 0.274 0.994
O 0.447 0.740 0.711
Mg has 6 O at 2.01–2.29 Å; Hg has 6 or 7 O at 2.23–2.67 Å; B has 3 or 4 O at 1.33–1.53 Å.

The relaxation of S27 on the coarser k-mesh, printed by the script:
step   energy/eV  volume/Å³  force/(eV/Å)  pressure/GPa  cycles
   1  -394.49813    339.751        0.2876         1.366       8
   2  -394.53436    341.017        0.1053        -0.085      11
   3  -394.52498     341.61        0.1522        -0.295      11
   4  -394.53824    341.515        0.0363         0.051      11

VASP's OSZICAR for S27, on the final 4×4×4 k-mesh:
       N       E                     dE             d eps       ncg     rms          rms(c)
DAV:   1    -0.394589926689E+03   -0.39459E+03   -0.62210E+00 12784   0.167E+01    0.235E+00
DAV:   2    -0.394541663928E+03    0.48263E-01   -0.28828E-01 15712   0.355E+00    0.142E+00
DAV:   3    -0.394541289318E+03    0.37461E-03   -0.85119E-02 15832   0.153E+00    0.531E-01
DAV:   4    -0.394541153745E+03    0.13557E-03   -0.11978E-02 15912   0.760E-01    0.293E-01
DAV:   5    -0.394541184929E+03   -0.31184E-04   -0.12574E-03 13488   0.171E-01    0.651E-02
DAV:   6    -0.394541199632E+03   -0.14703E-04   -0.29479E-04 15840   0.892E-02    0.358E-02
DAV:   7    -0.394541207900E+03   -0.82679E-05   -0.14024E-05  8208   0.320E-02
   1 F= -.39454121E+03 E0= -.39454121E+03  d E =-.936916E-32

S30, as DFT relaxed it:
P1; a 4.464, b 8.541, c 9.929, α 78.3, β 89.2, γ 82.8
Mg 0.384 0.755 0.129
Hg 0.008 0.113 0.330
Hg 0.406 0.956 0.597
B 0.421 0.103 0.894
B 0.543 0.901 0.308
B 0.663 0.282 0.702
B 0.931 0.656 0.361
B 0.130 0.333 0.997
B 0.179 0.868 0.876
B 0.694 0.417 0.124
B 0.915 0.618 0.946
B 0.954 0.398 0.503
B 0.235 0.601 0.562
B 0.619 0.565 0.751
B 0.281 0.428 0.297
O 0.736 0.781 0.268
O 0.542 0.144 0.768
O 0.093 0.918 0.746
O 0.287 0.943 0.232
O 0.152 0.321 0.397
O 0.435 0.650 0.644
O 0.497 0.357 0.221
O 0.732 0.661 0.825
O 0.328 0.206 0.977
O 0.389 0.940 0.942
O 0.684 0.401 0.775
O 0.182 0.588 0.266
O 0.765 0.529 0.424
O 0.174 0.447 0.589
O 0.152 0.486 0.940
O 0.701 0.575 0.068
O 0.904 0.296 0.092
O 0.064 0.753 0.974
O 0.796 0.273 0.580
O 0.098 0.718 0.459
O 0.618 0.982 0.409
Mg has 6 O at 2.05–2.19 Å; Hg has 2 or 4 O at 2.03–2.57 Å; B has 3 or 4 O at 1.33–1.58 Å.

The relaxation of S30 on the coarser k-mesh, printed by the script:
step   energy/eV  volume/Å³  force/(eV/Å)  pressure/GPa  cycles
   1   -394.5173    368.572          0.36         0.834       9
   2  -394.49036    361.229        0.3532         2.203      11
   3  -394.54021     368.44         0.134         0.089      11
   4  -394.53699    367.609        0.1452        -0.365      12
   5  -394.54883    367.783        0.0391         0.034      12

VASP's OSZICAR for S30, on the final 5×3×3 k-mesh:
       N       E                     dE             d eps       ncg     rms          rms(c)
DAV:   1    -0.394607820202E+03   -0.39461E+03   -0.58536E+00  7808   0.164E+01    0.249E+00
DAV:   2    -0.394551683998E+03    0.56136E-01   -0.37900E-01  9992   0.479E+00    0.132E+00
DAV:   3    -0.394548787480E+03    0.28965E-02   -0.78938E-02 10112   0.164E+00    0.604E-01
DAV:   4    -0.394549325135E+03   -0.53766E-03   -0.84651E-03 10360   0.676E-01    0.269E-01
DAV:   5    -0.394549493711E+03   -0.16858E-03   -0.14030E-03  9504   0.222E-01    0.550E-02
DAV:   6    -0.394549521909E+03   -0.28198E-04   -0.31153E-04  9824   0.109E-01    0.558E-02
DAV:   7    -0.394549527309E+03   -0.53994E-05   -0.11799E-05  5512   0.262E-02
   1 F= -.39454953E+03 E0= -.39454953E+03  d E =-.523322-115

MgB2O4, as DFT relaxed it:
C2/c; a 9.233, b 5.566, c 4.435, α 90.0, β 108.2, γ 90.0
Mg 4e 0.000 0.666 0.750
B 8f 0.313 0.608 0.623
O 8f 0.858 0.350 0.523
O 8f 0.639 0.588 0.536
Mg has 6 O at 2.03–2.24 Å; B has 4 O at 1.44–1.52 Å.

The relaxation of MgB2O4 on the coarser k-mesh, printed by the script:
step   energy/eV  volume/Å³  force/(eV/Å)  pressure/GPa  cycles
   1   -122.2102    109.685        0.1568        -1.263       8
   2  -122.22272     108.31         0.025        -0.028      10
   3  -122.22283    108.231        0.0018         0.047      10

VASP's OSZICAR for MgB2O4, on the final 6×5×5 k-mesh:
       N       E                     dE             d eps       ncg     rms          rms(c)
DAV:   1    -0.122228603741E+03   -0.12223E+03   -0.26369E+00  6448   0.186E+01    0.111E+00
DAV:   2    -0.122222999753E+03    0.56040E-02   -0.87212E-02  6928   0.270E+00    0.635E-01
DAV:   3    -0.122223099143E+03   -0.99389E-04   -0.20133E-02  7752   0.106E+00    0.200E-01
DAV:   4    -0.122222975805E+03    0.12334E-03   -0.92385E-04  7944   0.305E-01    0.142E-01
DAV:   5    -0.122222878119E+03    0.97686E-04   -0.96041E-04  7792   0.315E-01    0.227E-02
DAV:   6    -0.122222882862E+03   -0.47432E-05   -0.58271E-05  7680   0.677E-02    0.149E-02
DAV:   7    -0.122222884690E+03   -0.18272E-05   -0.66157E-06  5088   0.290E-02
   1 F= -.12222288E+03 E0= -.12222288E+03  d E =-.138881E-17

Mg4B6O13, as DFT relaxed it:
I-43m; a 7.462, b 7.462, c 7.462, α 90.0, β 90.0, γ 90.0
Mg 8c 0.345 0.345 0.345
B 12d 0.000 0.500 0.250
O 24g 0.584 0.141 0.141
O 2a 0.000 0.000 0.000
Mg has 4 O at 1.95–2.00 Å; B has 4 O at 1.47 Å.

The relaxation of Mg4B6O13 on the coarser k-mesh, printed by the script:
step   energy/eV  volume/Å³  force/(eV/Å)  pressure/GPa  cycles
   1  -199.57505     209.47        0.1295         -0.92       8
   2  -199.58886    207.777        0.0166        -0.001       9

VASP's OSZICAR for Mg4B6O13, on the final 5×5×5 k-mesh:
       N       E                     dE             d eps       ncg     rms          rms(c)
DAV:   1    -0.199618499097E+03   -0.19962E+03   -0.39397E+00  2200   0.165E+01    0.141E+00
DAV:   2    -0.199590274949E+03    0.28224E-01   -0.10053E-01  2424   0.229E+00    0.786E-01
DAV:   3    -0.199589459212E+03    0.81574E-03   -0.54539E-02  2568   0.121E+00    0.375E-01
DAV:   4    -0.199588540117E+03    0.91909E-03   -0.50952E-03  2552   0.571E-01    0.181E-01
DAV:   5    -0.199588739273E+03   -0.19916E-03   -0.62941E-04  2176   0.176E-01    0.338E-02
DAV:   6    -0.199588760460E+03   -0.21187E-04   -0.21780E-04  2560   0.109E-01    0.226E-02
DAV:   7    -0.199588750001E+03    0.10459E-04   -0.34036E-05  2024   0.444E-02    0.470E-03
DAV:   8    -0.199588749741E+03    0.26000E-06   -0.27493E-06  1280   0.131E-02
   1 F= -.19958875E+03 E0= -.19958875E+03  d E =-.420264E-25
